# A search for the voltage window for F1-1: SrNb5Pt3

Its self-consistent runs, the preliminary ones and those for corrections included. Energies and band edges depend on the cutoff and k-points, and different programs and functionals share no zero
| Program | Functional | Cutoff (eV) | Cell | Å³/atom | k-points | Energy (eV) | Pressure (GPa) | Largest force (eV/Å) |
| --- | --- | --- | --- | --- | --- | --- | --- | --- |
| VASP | r2scan+rvv10 (spin) | 500 | Nb6Pt2 | 17.284 | 6 | −261.27326 |  | 0.0000 |
| VASP | r2scan+rvv10 | 600 | Nb6Pt2 | 17.170 | 8 | −261.38094 | 0.097 | 0.0000 |
| VASP | r2scan+rvv10 (spin) | 500 | Nb6Pt2 | 17.170 | 19 | −261.22755 |  | 0.0000 |
| VASP | r2scan+rvv10 | 500 | Nb6Pt2 | 17.170 | 19 | −261.22755 |  | 0.0000 |
| VASP | r2scan+rvv10 | 600 | Nb6Pt2 | 17.170 | 28 | −261.33000 | 0.019 | 0.0000 |
| VASP | r2scan+rvv10 (spin) | 500 | Nb1Pt1 | 16.239 | 24 | −78.33427 |  | 0.0000 |
| VASP | r2scan+rvv10 | 600 | Nb1Pt1 | 16.021 | 72 | −78.41189 | 0.165 | 0.0000 |
| VASP | r2scan+rvv10 (spin) | 500 | Nb1Pt1 | 16.021 | 126 | −78.39079 |  | 0.0000 |
| VASP | r2scan+rvv10 | 500 | Nb1Pt1 | 16.021 | 126 | −78.39079 |  | 0.0000 |
| VASP | r2scan+rvv10 | 600 | Nb1Pt1 | 16.021 | 312 | −78.41204 | 0.309 | 0.0000 |
| VASP | r2scan+rvv10 (spin) | 500 | Sr9Pt6 | 29.553 | 4 | −493.88425 |  | 0.1117 |
| VASP | r2scan+rvv10 | 600 | Sr9Pt6 | 29.251 | 6 | −494.07357 | −0.004 | 0.0095 |
| VASP | r2scan+rvv10 (spin) | 500 | Sr9Pt6 | 29.251 | 14 | −494.00170 |  | 0.0333 |
| VASP | r2scan+rvv10 | 500 | Sr9Pt6 | 29.251 | 14 | −494.00170 |  | 0.0327 |
| VASP | r2scan+rvv10 | 600 | Sr9Pt6 | 29.251 | 23 | −494.04444 | −0.077 | 0.0365 |
| VASP | r2scan+rvv10 (spin) | 500 | Sr3Li3Pt6 | 18.638 | 5 | −386.87252 |  | 0.0340 |
| VASP | r2scan+rvv10 | 600 | Sr3Li3Pt6 | 18.292 | 8 | −387.07136 | 0.133 | 0.0131 |
| VASP | r2scan+rvv10 (spin) | 500 | Sr3Li3Pt6 | 18.292 | 16 | −386.76934 |  | 0.0074 |
| VASP | r2scan+rvv10 | 500 | Sr3Li3Pt6 | 18.292 | 16 | −386.76934 |  | 0.0074 |
| VASP | r2scan+rvv10 | 600 | Sr3Li3Pt6 | 18.292 | 28 | −386.80211 | 0.203 | 0.0251 |
| VASP | r2scan+rvv10 (spin) | 500 | Sr6Li2Pt6 | 24.582 | 9 | −442.77576 |  | 0.1535 |
| VASP | r2scan+rvv10 | 600 | Sr6Li2Pt6 | 24.213 | 11 | −442.77598 | −0.020 | 0.0098 |
| VASP | r2scan+rvv10 (spin) | 500 | Sr6Li2Pt6 | 24.213 | 23 | −442.71150 |  | 0.0564 |
| VASP | r2scan+rvv10 | 500 | Sr6Li2Pt6 | 24.213 | 23 | −442.71151 |  | 0.0571 |
| VASP | r2scan+rvv10 | 600 | Sr6Li2Pt6 | 24.213 | 40 | −442.83287 | −0.067 | 0.0232 |
| VASP | r2scan+rvv10 (spin) | 500 | Nb20Pt10 | 17.043 | 6 | −1045.01564 |  | 0.1925 |
| VASP | r2scan+rvv10 | 600 | Nb20Pt10 | 16.871 | 8 | −1045.37126 | −0.034 | 0.0047 |
| VASP | r2scan+rvv10 (spin) | 500 | Nb20Pt10 | 16.871 | 12 | −1044.99186 |  | 0.0403 |
| VASP | r2scan+rvv10 | 500 | Nb20Pt10 | 16.871 | 12 | −1044.99196 |  | 0.0407 |
| VASP | r2scan+rvv10 | 600 | Nb20Pt10 | 16.871 | 18 | −1045.25847 | 0.081 | 0.0257 |
| VASP | r2scan+rvv10 (spin) | 500 | Sr2Li1Pt2 | 23.522 | 15 | −149.07705 |  | 0.0735 |
| VASP | r2scan+rvv10 | 600 | Sr2Li1Pt2 | 23.059 | 17 | −149.01731 | 0.054 | 0.0173 |
| VASP | r2scan+rvv10 (spin) | 500 | Sr2Li1Pt2 | 23.059 | 48 | −149.02230 |  | 0.0318 |
| VASP | r2scan+rvv10 | 500 | Sr2Li1Pt2 | 23.059 | 48 | −149.02230 |  | 0.0316 |
| VASP | r2scan+rvv10 | 600 | Sr2Li1Pt2 | 23.059 | 84 | −149.04559 | 0.080 | 0.0266 |
| VASP | r2scan+rvv10 | 600 | Sr2Li1Pt2 | 23.110 | 84 | −149.05232 | 0.009 | 0.0065 |
| VASP | r2scan+rvv10 (spin) | 500 | Sr4Li2Pt6 | 19.953 | 8 | −402.59230 |  | 0.0917 |
| VASP | r2scan+rvv10 | 600 | Sr4Li2Pt6 | 19.577 | 8 | −402.66954 | 0.075 | 0.0102 |
| VASP | r2scan+rvv10 (spin) | 500 | Sr4Li2Pt6 | 19.577 | 21 | −402.37837 |  | 0.0183 |
| VASP | r2scan+rvv10 | 500 | Sr4Li2Pt6 | 19.577 | 21 | −402.37837 |  | 0.0183 |
| VASP | r2scan+rvv10 | 600 | Sr4Li2Pt6 | 19.577 | 24 | −402.40273 | 0.046 | 0.0161 |
